# HSE06 under pressure for F3-1: K6CaPbSe4O12F2

Its self-consistent runs, the preliminary ones and those for corrections included. Energies and band edges depend on the cutoff and k-points, and different programs and functionals share no zero. A gap that is reported also takes in k-points off these meshes
| Program | Functional | Cutoff (eV) | Cell | Å³/atom | k-points | Energy (eV) | Band edges on its mesh (eV) | Pressure (GPa) | Largest force (eV/Å) |
| --- | --- | --- | --- | --- | --- | --- | --- | --- | --- |
| Our DFT code | r2scan+rvv10 | 500 | K6Ca1Pb1Se4O12F2 | 16.811 | 51 | −53345.02554 | 4.8031 9.3474 | −0.023 | 0.0019 |
| Our DFT code | r2scan+rvv10 | 500 | K6Ca1Pb1Se4O12F2 | 16.980 | 51 | −53345.01704 | 4.6982 9.2315 | −0.369 | 0.0006 |
| Our DFT code | r2scan+rvv10 | 500 | K6Ca1Pb1Se4O12F2 | 16.980 | 51 | −53345.01491 | 4.7033 9.2462 | −0.423 | 0.0011 |
| Our DFT code | r2scan+rvv10 | 500 | K6Ca1Pb1Se4O12F2 | 16.980 | 51 | −53345.01760 | 4.7069 9.2070 | −0.346 | 0.0025 |
| Our DFT code | r2scan+rvv10 | 500 | K6Ca1Pb1Se4O12F2 | 16.811 | 51 | −53345.02082 | 4.8042 9.3473 | −0.025 | 0.0014 |
| Our DFT code | r2scan+rvv10 | 500 | K6Ca1Pb1Se4O12F2 | 16.811 | 51 | −53345.02077 | 4.7971 9.3402 | 0.041 | 0.0010 |
| Our DFT code | r2scan+rvv10 | 500 | K6Ca1Pb1Se4O12F2 | 16.811 | 51 | −53345.01971 | 4.8113 9.3304 | −0.016 | 0.0019 |
| Our DFT code | r2scan+rvv10 | 500 | K6Ca1Pb1Se4O12F2 | 16.478 | 51 | −53345.00704 | 5.0130 9.6033 | 0.716 | 0.0011 |
| Our DFT code | r2scan+rvv10 | 500 | K6Ca1Pb1Se4O12F2 | 17.150 | 51 | −53345.00587 | 4.6025 9.0997 | −0.685 | 0.0011 |
| Our DFT code | r2scan+rvv10 | 500 | K6Ca1Pb1Se4O12F2 | 16.478 | 51 | −53345.00702 | 5.0131 9.6031 | 0.716 | 0.0021 |
| Our DFT code | r2scan+rvv10 | 500 | K6Ca1Pb1Se4O12F2 | 17.150 | 51 | −53345.00588 | 4.6024 9.0998 | −0.685 | 0.0011 |
| Our DFT code | hse06 | 500 | K6Ca1Pb1Se4O12F2 | 16.811 | 10 | −53271.99770 | 4.2241 9.6637 |  |  |
| Our DFT code | r2scan+rvv10 | 500 | K6Ca1Pb1Se4O12F2 | 16.478 | 14 | −53345.00710 | 5.0074 9.6031 |  |  |
| Our DFT code | r2scan+rvv10 | 500 | K6Ca1Pb1Se4O12F2 | 16.811 | 14 | −53345.02563 | 4.7955 9.3474 |  |  |
| Our DFT code | r2scan+rvv10 | 500 | K6Ca1Pb1Se4O12F2 | 17.150 | 14 | −53345.00604 | 4.5931 9.0998 |  |  |
| Our DFT code | hse06 | 500 | K6Ca1Pb1Se4O12F2 | 16.478 | 10 | −53271.89032 | 4.4423 9.9409 |  |  |
| Our DFT code | hse06 | 500 | K6Ca1Pb1Se4O12F2 | 16.811 | 10 | −53272.01894 | 4.2328 9.6835 |  |  |
| Our DFT code | hse06 | 500 | K6Ca1Pb1Se4O12F2 | 17.150 | 10 | −53272.10917 | 4.0328 9.4354 |  |  |
